# A search under pressure: RbMgAuBr4

DFT here is VASP in r²SCAN+rVV10.

S8 at 5 GPa, as DFT relaxed it:
P21/c; a 11.953, b 6.364, c 9.538, α 90.0, β 102.9, γ 90.0
Rb 4e 0.699 0.632 0.169
Mg 4e 0.947 0.261 0.060
Au 4e 0.393 0.723 0.635
Br 4e 0.749 0.119 0.077
Br 4e 0.474 0.282 0.132
Br 4e 0.953 0.425 0.318
Br 4e 0.148 0.415 0.072
Rb has 8 Br at 3.19–3.47 Å; Mg has 6 Br at 2.55–2.65 Å; Au has 2 Br at 2.42–2.43 Å.

VASP's OSZICAR for S8 at 5 GPa, and the stress from its OUTCAR, to which the script adds a correction for the finite basis (the Pulay stress):
       N       E                     dE             d eps       ncg     rms          rms(c)
DAV:   1    -0.521626451517E+03   -0.52163E+03   -0.64189E+00  5664   0.251E+01    0.300E+01
DAV:   2    -0.521652217904E+03   -0.25766E-01   -0.18024E+00  6008   0.556E+00    0.286E+01
DAV:   3    -0.521527110120E+03    0.12511E+00   -0.30825E-01  6976   0.539E+00    0.334E+00
DAV:   4    -0.521538783394E+03   -0.11673E-01   -0.24742E-01  6200   0.173E+00    0.165E+00
DAV:   5    -0.521533947873E+03    0.48355E-02   -0.43667E-02  6984   0.101E+00    0.630E-01
DAV:   6    -0.521532429737E+03    0.15181E-02   -0.72455E-03  7128   0.582E-01    0.543E-01
DAV:   7    -0.521532138322E+03    0.29142E-03   -0.37858E-03  6864   0.272E-01    0.689E-01
DAV:   8    -0.521532141723E+03   -0.34009E-05   -0.99598E-04  6752   0.148E-01    0.290E-01
DAV:   9    -0.521532176454E+03   -0.34732E-04   -0.34693E-04  6824   0.749E-02    0.283E-02
DAV:  10    -0.521532172023E+03    0.44312E-05   -0.44399E-05  4104   0.382E-02
   1 F= -.52153217E+03 E0= -.52153217E+03  d E =-.924034E-35
  in kB      49.37602    49.68017    49.80494     0.00000     0.00000     0.28530
  external pressure =       49.62 kB  Pullay stress =        0.00 kB

P1 at 5 GPa, as DFT relaxed it:
P-1; a 3.776, b 8.690, c 11.285, α 107.0, β 99.6, γ 90.6
Rb 2i 0.011 0.764 0.523
Mg 2i 0.282 0.906 0.109
Au 2i 0.022 0.564 0.196
Br 2i 0.579 0.080 0.663
Br 2i 0.809 0.122 0.138
Br 2i 0.265 0.315 0.961
Br 2i 0.409 0.458 0.342
Rb has 9 Br at 3.29–3.60 Å; Mg has 6 Br at 2.50–2.69 Å; Au has 2 Br at 2.41–2.43 Å.

VASP's OSZICAR for P1 at 5 GPa, and the stress from its OUTCAR, to which the script adds a correction for the finite basis (the Pulay stress):
       N       E                     dE             d eps       ncg     rms          rms(c)
DAV:   1    -0.261445371893E+03   -0.26145E+03   -0.61047E+00  4664   0.217E+01    0.141E+01
DAV:   2    -0.260979347702E+03    0.46602E+00   -0.23502E+00  5048   0.875E+00    0.130E+01
DAV:   3    -0.260602138959E+03    0.37721E+00   -0.61328E-01  5816   0.619E+00    0.351E+00
DAV:   4    -0.260585720850E+03    0.16418E-01   -0.38246E-01  5224   0.250E+00    0.845E-01
DAV:   5    -0.260567874558E+03    0.17846E-01   -0.63060E-02  5944   0.191E+00    0.119E+00
DAV:   6    -0.260568848896E+03   -0.97434E-03   -0.13542E-02  5408   0.544E-01    0.122E+00
DAV:   7    -0.260568080509E+03    0.76839E-03   -0.39337E-03  6072   0.541E-01    0.171E-01
DAV:   8    -0.260568192223E+03   -0.11171E-03   -0.17790E-03  5752   0.215E-01    0.239E-01
DAV:   9    -0.260568223956E+03   -0.31733E-04   -0.28871E-04  6208   0.146E-01    0.181E-01
DAV:  10    -0.260568226241E+03   -0.22845E-05   -0.32997E-05  4328   0.497E-02
   1 F= -.26056823E+03 E0= -.26056823E+03  d E =-.200422E-13
  in kB      49.18074    49.74962    49.43931    -0.13624    -0.24763     0.19869
  external pressure =       49.46 kB  Pullay stress =        0.00 kB

S25 at 5 GPa, as DFT relaxed it:
P1; a 6.455, b 9.309, c 11.973, α 97.7, β 96.0, γ 90.8
Rb 0.628 0.927 0.698
Rb 0.300 0.081 0.290
Rb 0.070 0.580 0.305
Rb 0.396 0.426 0.697
Mg 0.077 0.166 0.932
Mg 0.600 0.833 0.045
Mg 0.622 0.329 0.042
Mg 0.091 0.663 0.942
Au 0.666 0.789 0.380
Au 0.907 0.041 0.514
Au 0.052 0.721 0.612
Au 0.756 0.344 0.373
Br 0.184 0.095 0.740
Br 0.790 0.936 0.244
Br 0.480 0.404 0.235
Br 0.911 0.566 0.735
Br 0.104 0.327 0.471
Br 0.585 0.173 0.531
Br 0.197 0.874 0.487
Br 0.553 0.621 0.501
Br 0.911 0.908 0.941
Br 0.431 0.081 0.030
Br 0.788 0.589 0.053
Br 0.266 0.418 0.954
Br 0.963 0.244 0.134
Br 0.403 0.741 0.850
Br 0.735 0.259 0.845
Br 0.292 0.756 0.141
Rb has 7 or 9 Br at 3.12–3.69 Å; Mg has 6 Br at 2.49–2.66 Å; Au has 2 Br at 2.42–2.47 Å.

VASP's OSZICAR for S25 at 5 GPa, and the stress from its OUTCAR, to which the script adds a correction for the finite basis (the Pulay stress):
       N       E                     dE             d eps       ncg     rms          rms(c)
DAV:   1    -0.521571926796E+03   -0.52157E+03   -0.61409E+00  6368   0.225E+01    0.248E+01
DAV:   2    -0.521600658018E+03   -0.28731E-01   -0.13891E+00  7168   0.577E+00    0.240E+01
DAV:   3    -0.521535879927E+03    0.64778E-01   -0.22445E-01  8256   0.372E+00    0.124E+01
DAV:   4    -0.521530110031E+03    0.57699E-02   -0.17355E-01  7520   0.163E+00    0.418E+00
DAV:   5    -0.521531047669E+03   -0.93764E-03   -0.35707E-02  7328   0.854E-01    0.134E+00
DAV:   6    -0.521528577159E+03    0.24705E-02   -0.15529E-02  7360   0.519E-01    0.241E+00
DAV:   7    -0.521528543382E+03    0.33778E-04   -0.48253E-03  8360   0.285E-01    0.183E+00
DAV:   8    -0.521528572396E+03   -0.29014E-04   -0.86385E-04  7416   0.135E-01    0.115E+00
DAV:   9    -0.521528558436E+03    0.13959E-04   -0.22176E-04  6536   0.982E-02    0.577E-02
DAV:  10    -0.521528554340E+03    0.40963E-05   -0.15737E-04  6400   0.671E-02    0.420E-01
DAV:  11    -0.521528547101E+03    0.72395E-05   -0.39067E-05  4360   0.461E-02
   1 F= -.52152855E+03 E0= -.52152855E+03  d E =-.259009E-26
  in kB      49.44686    49.72314    49.79410    -0.03973    -0.13485     0.05779
  external pressure =       49.65 kB  Pullay stress =        0.00 kB

S3 at 5 GPa, as DFT relaxed it:
P1; a 6.372, b 9.406, c 12.284, α 104.2, β 90.3, γ 90.3
Rb 0.286 0.383 0.695
Rb 0.744 0.568 0.297
Rb 0.959 0.066 0.297
Rb 0.544 0.937 0.692
Mg 0.880 0.296 0.927
Mg 0.385 0.680 0.035
Mg 0.362 0.190 0.049
Mg 0.866 0.803 0.948
Au 0.376 0.886 0.358
Au 0.177 0.732 0.500
Au 0.922 0.595 0.633
Au 0.254 0.362 0.380
Br 0.764 0.275 0.729
Br 0.241 0.662 0.231
Br 0.523 0.233 0.248
Br 0.028 0.823 0.762
Br 0.916 0.369 0.482
Br 0.482 0.593 0.535
Br 0.875 0.881 0.481
Br 0.450 0.112 0.493
Br 0.051 0.555 0.936
Br 0.552 0.428 0.027
Br 0.203 0.932 0.058
Br 0.698 0.058 0.959
Br 0.029 0.316 0.132
Br 0.540 0.679 0.843
Br 0.215 0.159 0.851
Br 0.709 0.805 0.140
Rb has 6 to 9 Br at 3.14–3.63 Å; Mg has 6 Br at 2.50–2.65 Å; Au has 2 or 3 Br at 2.40–2.89 Å.

VASP's OSZICAR for S3 at 5 GPa, and the stress from its OUTCAR, to which the script adds a correction for the finite basis (the Pulay stress):
       N       E                     dE             d eps       ncg     rms          rms(c)
DAV:   1    -0.521793987180E+03   -0.52179E+03   -0.63655E+00  6384   0.218E+01    0.262E+01
DAV:   2    -0.521806574561E+03   -0.12587E-01   -0.13401E+00  6960   0.523E+00    0.242E+01
DAV:   3    -0.521719103071E+03    0.87471E-01   -0.36297E-01  7896   0.562E+00    0.666E+00
DAV:   4    -0.521732563302E+03   -0.13460E-01   -0.22843E-01  6848   0.223E+00    0.110E+00
DAV:   5    -0.521731985864E+03    0.57744E-03   -0.51022E-02  8472   0.986E-01    0.304E+00
DAV:   6    -0.521731895763E+03    0.90101E-04   -0.63835E-03  8336   0.540E-01    0.162E+00
DAV:   7    -0.521730484249E+03    0.14115E-02   -0.36486E-03  7304   0.304E-01    0.240E-01
DAV:   8    -0.521730305370E+03    0.17888E-03   -0.12817E-03  7584   0.189E-01    0.986E-01
DAV:   9    -0.521730347997E+03   -0.42627E-04   -0.49140E-04  7448   0.927E-02    0.846E-01
DAV:  10    -0.521730326056E+03    0.21942E-04   -0.12648E-04  6904   0.494E-02    0.827E-01
DAV:  11    -0.521730357111E+03   -0.31055E-04   -0.27053E-04  7192   0.860E-02    0.745E-02
DAV:  12    -0.521730334277E+03    0.22833E-04   -0.29001E-05  3976   0.375E-02    0.817E-02
DAV:  13    -0.521730327663E+03    0.66141E-05   -0.57962E-05  5144   0.274E-02
   1 F= -.52173033E+03 E0= -.52173033E+03  d E =-.279834E-60
  in kB      49.09253    49.26765    49.08720    -0.01441     0.56348    -0.13266
  external pressure =       49.15 kB  Pullay stress =        0.00 kB

Au at 5 GPa, as DFT relaxed it:
Fm-3m; a 4.064, b 4.064, c 4.064, α 90.0, β 90.0, γ 90.0
Au 4a 0.000 0.000 0.000
Au has 12 neighbours at 2.87 Å.

VASP's OSZICAR for Au at 5 GPa, and the stress from its OUTCAR, to which the script adds a correction for the finite basis (the Pulay stress):
       N       E                     dE             d eps       ncg     rms          rms(c)
DAV:   1    -0.494329434170E+02   -0.49433E+02   -0.59741E-01  8000   0.126E+01    0.529E+00
DAV:   2    -0.494201929070E+02    0.12751E-01   -0.84455E-03  7880   0.175E+00    0.350E+00
DAV:   3    -0.494195465238E+02    0.64638E-03   -0.33655E-03  7928   0.841E-01    0.622E-01
DAV:   4    -0.494194252928E+02    0.12123E-03   -0.27904E-04  7480   0.449E-01    0.304E-02
DAV:   5    -0.494194349083E+02   -0.96154E-05   -0.14158E-05  6632   0.371E-02    0.183E-02
DAV:   6    -0.494194370615E+02   -0.21532E-05   -0.34239E-07  6360   0.140E-02    0.120E-03
DAV:   7    -0.494194371345E+02   -0.73014E-07   -0.80441E-08  3712   0.278E-03
   1 F= -.49419437E+02 E0= -.49418959E+02  d E =-.955955E-03
  in kB      51.37779    51.37779    51.37779    -0.00000     0.00000    -0.00000
  external pressure =       51.38 kB  Pullay stress =        0.00 kB

RbAuBr4 at 5 GPa, as DFT relaxed it:
P21/c; a 7.171, b 5.634, c 9.763, α 90.0, β 124.9, γ 90.0
Rb 2d 0.500 0.000 0.500
Au 2a 0.000 0.500 0.500
Br 4e 0.404 0.504 0.625
Br 4e 0.046 0.163 0.676
Rb has 10 Br at 3.28–3.53 Å; Au has 4 Br at 2.42–2.45 Å.

VASP's OSZICAR for RbAuBr4 at 5 GPa, and the stress from its OUTCAR, to which the script adds a correction for the finite basis (the Pulay stress):
       N       E                     dE             d eps       ncg     rms          rms(c)
DAV:   1    -0.244666651923E+03   -0.24467E+03   -0.35371E+00  5166   0.283E+01    0.232E+01
DAV:   2    -0.244523522848E+03    0.14313E+00   -0.43974E-01  5784   0.126E+01    0.155E+01
DAV:   3    -0.244540341409E+03   -0.16819E-01   -0.28516E-01  5568   0.291E+00    0.156E+00
DAV:   4    -0.244533333710E+03    0.70077E-02   -0.33372E-02  5880   0.270E+00    0.104E+00
DAV:   5    -0.244534300102E+03   -0.96639E-03   -0.98173E-03  5096   0.437E-01    0.943E-01
DAV:   6    -0.244534301745E+03   -0.16434E-05   -0.15078E-03  6056   0.516E-01    0.587E-01
DAV:   7    -0.244534274989E+03    0.26756E-04   -0.30333E-04  5840   0.233E-01    0.402E-01
DAV:   8    -0.244534277160E+03   -0.21711E-05   -0.64037E-05  5184   0.547E-02    0.110E-01
DAV:   9    -0.244534277499E+03   -0.33925E-06   -0.70970E-06  2656   0.324E-02
   1 F= -.24453428E+03 E0= -.24453428E+03  d E =-.132465E-23
  in kB      49.71217    49.71046    49.69470     0.00000     0.00000     0.03416
  external pressure =       49.71 kB  Pullay stress =        0.00 kB

RbMgBr3 at 5 GPa, as DFT relaxed it:
Pnma; a 8.886, b 3.874, c 14.739, α 90.0, β 90.0, γ 90.0
Rb 4c 0.925 0.250 0.328
Mg 4c 0.840 0.750 0.058
Br 4c 0.670 0.250 0.998
Br 4c 0.969 0.750 0.895
Br 4c 0.712 0.750 0.211
Rb has 9 Br at 3.22–3.64 Å; Mg has 6 Br at 2.52–2.67 Å.

VASP's OSZICAR for RbMgBr3 at 5 GPa, and the stress from its OUTCAR, to which the script adds a correction for the finite basis (the Pulay stress):
       N       E                     dE             d eps       ncg     rms          rms(c)
DAV:   1    -0.272363517433E+03   -0.27236E+03   -0.36403E+00  3392   0.727E+00    0.348E+00
DAV:   2    -0.272366279994E+03   -0.27626E-02   -0.24842E-01  3960   0.137E+00    0.167E+00
DAV:   3    -0.272362127305E+03    0.41527E-02   -0.46598E-02  5192   0.537E-01    0.654E+00
DAV:   4    -0.272363169813E+03   -0.10425E-02   -0.35402E-03  3480   0.167E-01    0.579E+00
DAV:   5    -0.272364106371E+03   -0.93656E-03   -0.84959E-03  3920   0.300E-01    0.127E+01
DAV:   6    -0.272364345796E+03   -0.23942E-03   -0.30074E-02  3672   0.460E-01    0.711E+00
DAV:   7    -0.272360927615E+03    0.34182E-02   -0.89356E-03  3824   0.367E-01    0.248E+00
DAV:   8    -0.272361139460E+03   -0.21185E-03   -0.40773E-03  3640   0.160E-01    0.828E-01
DAV:   9    -0.272361131678E+03    0.77828E-05   -0.32195E-04  4540   0.389E-02    0.145E-01
DAV:  10    -0.272361099283E+03    0.32395E-04   -0.23847E-04  3504   0.443E-02    0.385E-01
DAV:  11    -0.272361096001E+03    0.32814E-05   -0.40959E-05  3416   0.218E-02
   1 F= -.27236110E+03 E0= -.27236110E+03  d E =-.226248E-15
  in kB      49.73093    49.68659    49.82740     0.00000     0.00000     0.00000
  external pressure =       49.75 kB  Pullay stress =        0.00 kB

MgBr2 at 5 GPa, as DFT relaxed it:
P-3m1; a 3.696, b 3.696, c 5.805, α 90.0, β 90.0, γ 120.0
Mg 1a 0.000 0.000 0.000
Br 2d 0.667 0.333 0.257
Mg has 6 Br at 2.61 Å.

VASP's OSZICAR for MgBr2 at 5 GPa, and the stress from its OUTCAR, to which the script adds a correction for the finite basis (the Pulay stress):
       N       E                     dE             d eps       ncg     rms          rms(c)
DAV:   1    -0.351775325488E+02   -0.35178E+02   -0.70917E-01  1824   0.268E+00    0.386E-01
DAV:   2    -0.351703219060E+02    0.72106E-02   -0.25529E-02  2512   0.502E-01    0.193E-01
DAV:   3    -0.351690492780E+02    0.12726E-02   -0.86640E-03  2144   0.234E-01    0.745E-02
DAV:   4    -0.351690746834E+02   -0.25405E-04   -0.40495E-04  2320   0.730E-02    0.254E-02
DAV:   5    -0.351690719183E+02    0.27651E-05   -0.60714E-05  2384   0.273E-02    0.602E-03
DAV:   6    -0.351690714434E+02    0.47492E-06   -0.37924E-06  2208   0.574E-03
   1 F= -.35169071E+02 E0= -.35169071E+02  d E =-.162926E-32
  in kB      49.33867    49.33867    49.96063     0.00000    -0.00000    -0.00000
  external pressure =       49.55 kB  Pullay stress =        0.00 kB
